# The study of self-trapping for S2: Ga2Sb5F21

Its other runs
| Program | Run | Functional | Cutoff or basis | Atoms | k-mesh | Energy (eV) | Levels round the gap (eV) |
| --- | --- | --- | --- | --- | --- | --- | --- |
| VASP | supercell | pbesol | 300 eV | 84 | one point | −412.18441 | 0.831 0.867 5.309 5.597 |
| VASP | supercell | r2scan+rvv10 | 420 eV | 84 | one point | −845.87088 | 0.572 0.594 5.760 5.958 |
| VASP | supercell distorted for a carrier | pbesol | 300 eV | 84 | one point | −410.74880 | 0.914 0.962 3.286 4.978 |
| VASP | supercell distorted for a carrier | pbesol | 300 eV | 84 | one point | −410.65556 | 0.926 0.983 3.144 5.499 |
| VASP | supercell distorted for a carrier | pbesol | 300 eV | 84 | one point | −410.29228 | 0.920 1.026 2.469 4.916 |
| VASP | supercell distorted for a carrier | pbesol | 300 eV | 84 | one point | −410.65085 | 0.963 1.022 3.273 5.451 |
| VASP | supercell distorted for a carrier | pbesol | 300 eV | 84 | one point | −412.00909 | 0.828 0.862 5.223 5.521 |
| VASP | supercell distorted for a carrier | pbesol | 300 eV | 84 | one point | −410.41485 | 0.952 1.054 2.797 4.814 |
| VASP | supercell distorted for a carrier | r2scan+rvv10 | 420 eV | 84 | one point | −843.74060 | 0.647 0.771 2.308 5.101 |
| VASP | supercell distorted for a carrier | r2scan+rvv10 | 420 eV | 84 | one point | −843.90796 | 0.691 0.816 2.756 5.031 |
| VASP | supercell | pbesol | 300 eV | 84 | one point | −412.17617 | 0.852 0.885 5.302 5.584 |
| VASP | supercell | pbesol | 300 eV | 84 | one point | −412.18302 | 0.839 0.877 5.310 5.592 |
| VASP | supercell distorted for a carrier | pbesol | 300 eV | 84 | one point | −410.49868 | 0.937 0.969 3.882 4.009 |
